# A set of vacancies for S3: SrVPo3

Its self-consistent runs, the preliminary ones and those for corrections included. Energies and band edges depend on the program, functional, cutoff and k-points. Identical rows are listed once
| Program | Functional | Cutoff (eV) | Cell | Å³/atom | k-points | Energy (eV) | Pressure (GPa) | Largest force (eV/Å) |
| --- | --- | --- | --- | --- | --- | --- | --- | --- |
| Our DFT code | r2scan+rvv10 (spin) | 500 | Sr4V4Po12 | 33.420 | 10 | −228717.46079 | 0.035 | 0.2952 |
| Our DFT code | r2scan+rvv10 (spin) | 500 | Sr4V4Po12 | 33.309 | 36 | −228717.52919 | −0.993 | 0.0032 |
| Our DFT code | r2scan+rvv10 (spin) | 500 | Sr4V4Po12 | 33.238 | 36 | −228717.54605 | 0.000 | 0.0006 |
| Our DFT code | r2scan+rvv10 (spin) | 500 | Sr4V4Po12 | 33.235 | 74 | −228717.53992 | −0.001 | 0.0056 |
| Our DFT code | r2scan+rvv10 (spin) | 500 | Sr11V12Po36 | 33.799 | 7 | −682593.77626 | −0.153 | 0.0120 |
| Our DFT code | r2scan+rvv10 (spin) | 500 | Sr11V12Po36 | 33.799 | 7 | −682593.92034 | −0.122 | 0.0180 |
| Our DFT code | r2scan+rvv10 (spin) | 500 | Sr11V12Po36 | 33.799 | 7 | −682593.77623 | −0.153 | 0.0122 |
| Our DFT code | r2scan+rvv10 (spin) | 500 | Sr4V4Po12 | 33.235 | 109 | −228717.54126 | 0.008 | 0.0118 |
| Our DFT code | r2scan+rvv10 (spin) | 500 | Sr4V4Po12 | 33.235 | 74 | −228717.53992 |  |  |
| Our DFT code | r2scan+rvv10 (spin) | 500 | Sr4V4Po12 | 33.235 | 19 | −228717.57117 | 0.000 | 0.0111 |
| Our DFT code | r2scan+rvv10 (spin) | 500 | Sr12V11Po36 | 33.799 | 7 | −683235.07787 | −0.332 | 0.0105 |
| Our DFT code | r2scan+rvv10 (spin) | 500 | Sr12V11Po36 | 33.799 | 7 | −683235.17150 | −0.181 | 0.0071 |
| Our DFT code | r2scan+rvv10 (spin) | 500 | Sr12V11Po36 | 33.799 | 7 | −683235.07789 | −0.332 | 0.0108 |
| Our DFT code | r2scan+rvv10 (spin) | 500 | Sr12V11Po36 | 33.799 | 7 | −683235.17149 | −0.181 | 0.0073 |
